# More states and competing phases in DFT: K4TaNbVSbO12

DFT here is VASP in r²SCAN+rVV10.

VSbO4, as DFT relaxed it:
I41md; a 6.504, b 6.504, c 6.213, α 90.0, β 90.0, γ 90.0
V 4a 0.000 0.000 0.993
Sb 4a 0.000 0.000 0.507
O 8b 0.500 0.801 0.497
O 8b 0.500 0.192 0.005
V has 6 O at 1.96–2.05 Å; Sb has 6 O at 1.97–2.00 Å.

The relaxation of VSbO4 on the coarser k-mesh, printed by the script:
step   energy/eV  volume/Å³  force/(eV/Å)  pressure/GPa  cycles
   1  -154.05235    132.234        0.2194        -1.192      21
   2  -154.05927     131.46        0.0203        -0.037      10
   3  -154.05922    131.422         0.002         0.126      14

VASP's OSZICAR for VSbO4, on the final 5×5×5 k-mesh:
       N       E                     dE             d eps       ncg     rms          rms(c)
DAV:   1     0.159472978184E+04    0.15947E+04   -0.47713E+04  9232   0.119E+04
DAV:   2     0.873098970721E+02   -0.15074E+04   -0.13773E+04 11056   0.213E+03
DAV:   3    -0.197261883256E+03   -0.28457E+03   -0.27673E+03 11520   0.468E+02
DAV:   4    -0.216613203467E+03   -0.19351E+02   -0.19182E+02 11520   0.101E+02
DAV:   5    -0.217331937170E+03   -0.71873E+00   -0.71623E+00  8880   0.198E+01
DAV:   6    -0.217477392376E+03   -0.14546E+00   -0.14539E+00 10800   0.111E+01    0.505E+01
DAV:   7    -0.153400996766E+03    0.64076E+02   -0.74842E+01 10368   0.990E+01    0.293E+01
DAV:   8    -0.153273979045E+03    0.12702E+00   -0.82634E+00 11376   0.590E+01    0.252E+01
DAV:   9    -0.153753655281E+03   -0.47968E+00   -0.30930E+00 10672   0.474E+01    0.162E+01
DAV:  10    -0.153851283283E+03   -0.97628E-01   -0.15219E+00 11520   0.252E+01    0.100E+01
DAV:  11    -0.154037270344E+03   -0.18599E+00   -0.55671E-01 10624   0.828E+00    0.251E+00
DAV:  12    -0.154053693027E+03   -0.16423E-01   -0.41028E-02 11312   0.422E+00    0.145E+00
DAV:  13    -0.154059207644E+03   -0.55146E-02   -0.17165E-02 11280   0.280E+00    0.501E-01
DAV:  14    -0.154058750121E+03    0.45752E-03   -0.66200E-03 10832   0.931E-01    0.348E-01
DAV:  15    -0.154059271416E+03   -0.52129E-03   -0.64318E-04 11232   0.239E-01    0.820E-02
DAV:  16    -0.154059378680E+03   -0.10726E-03   -0.28093E-04 10784   0.123E-01    0.753E-02
DAV:  17    -0.154059385785E+03   -0.71049E-05   -0.39802E-05  7264   0.822E-02    0.560E-02
DAV:  18    -0.154059386836E+03   -0.10513E-05   -0.35649E-05  8832   0.556E-02
   1 F= -.15405939E+03 E0= -.15405938E+03  d E =-.915015E-05  mag=     3.9993

K2TaNbO6, as DFT relaxed it:
P4/mmm; a 3.985, b 3.985, c 7.971, α 90.0, β 90.0, γ 90.0
K 2h 0.500 0.500 0.251
Ta 1a 0.000 0.000 0.000
Nb 1b 0.000 0.000 0.500
O 2g 0.000 0.000 0.250
O 2f 0.000 0.500 0.000
O 2e 0.000 0.500 0.500
K has 12 O at 2.81–2.82 Å; Ta has 6 O at 1.99 Å; Nb has 6 O at 1.99 Å.

The relaxation of K2TaNbO6 on the coarser k-mesh, printed by the script:
step   energy/eV  volume/Å³  force/(eV/Å)  pressure/GPa  cycles
   1  -156.60461    127.818         0.084         -1.97       9
   2  -156.61275    126.565         0.007         0.016      12

VASP's OSZICAR for K2TaNbO6, on the final 6×6×3 k-mesh:
       N       E                     dE             d eps       ncg     rms          rms(c)
DAV:   1    -0.156913763335E+03   -0.15691E+03   -0.31217E+00  3392   0.123E+01    0.458E+01
DAV:   2    -0.156665738817E+03    0.24802E+00   -0.79715E-01  4448   0.750E+00    0.275E+01
DAV:   3    -0.156687036642E+03   -0.21298E-01   -0.21507E-01  4016   0.400E+00    0.540E+00
DAV:   4    -0.156663318500E+03    0.23718E-01   -0.10352E-01  4576   0.259E+00    0.264E+00
DAV:   5    -0.156661296707E+03    0.20218E-02   -0.11541E-02  4096   0.813E-01    0.673E-01
DAV:   6    -0.156661069730E+03    0.22698E-03   -0.84841E-04  3920   0.227E-01    0.142E-01
DAV:   7    -0.156661078348E+03   -0.86174E-05   -0.94031E-05  4240   0.621E-02    0.435E-02
DAV:   8    -0.156661073913E+03    0.44348E-05   -0.10138E-05  3712   0.230E-02    0.187E-02
DAV:   9    -0.156661073354E+03    0.55890E-06   -0.21259E-06  2192   0.166E-02
   1 F= -.15666107E+03 E0= -.15666107E+03  d E =-.335236E-61

K4Ta3NbO12, as DFT relaxed it:
R-3m; a 5.633, b 5.633, c 27.596, α 90.0, β 90.0, γ 120.0
K 6c 0.667 0.333 0.958
K 6c 0.000 0.000 0.875
Ta 6c 0.000 0.000 0.750
Ta 3a 0.000 0.000 0.000
Nb 3b 0.667 0.333 0.833
O 18h 0.667 0.833 0.708
O 18h 0.000 0.500 0.875
K has 12 O at 2.81–2.82 Å; Ta has 6 O at 1.99 Å; Nb has 6 O at 1.99 Å.

The relaxation of K4Ta3NbO12 on the coarser k-mesh, printed by the script:
step   energy/eV  volume/Å³  force/(eV/Å)  pressure/GPa  cycles
   1  -338.87824     255.35        0.0307        -2.034      10
   2  -338.89354    252.784        0.0103          0.05      13

VASP's OSZICAR for K4Ta3NbO12, on the final 5×5×3 k-mesh:
       N       E                     dE             d eps       ncg     rms          rms(c)
DAV:   1    -0.339005959702E+03   -0.33901E+03   -0.75070E+00  7448   0.202E+01    0.671E+01
DAV:   2    -0.338905453538E+03    0.10051E+00   -0.56281E-01  8848   0.622E+00    0.477E+01
DAV:   3    -0.338941443755E+03   -0.35990E-01   -0.27602E-01  8472   0.391E+00    0.153E+01
DAV:   4    -0.338897965271E+03    0.43478E-01   -0.60103E-02  8272   0.220E+00    0.685E+00
DAV:   5    -0.338898447007E+03   -0.48174E-03   -0.48994E-02  8688   0.148E+00    0.265E+00
DAV:   6    -0.338896449481E+03    0.19975E-02   -0.54479E-03  7800   0.834E-01    0.330E-01
DAV:   7    -0.338896532092E+03   -0.82611E-04   -0.38109E-03  9256   0.351E-01    0.413E-01
DAV:   8    -0.338896475138E+03    0.56954E-04   -0.42983E-04  7992   0.209E-01    0.175E-01
DAV:   9    -0.338896489348E+03   -0.14210E-04   -0.12208E-04  7416   0.495E-02    0.472E-02
DAV:  10    -0.338896484714E+03    0.46344E-05   -0.47697E-06  3832   0.324E-02
   1 F= -.33889648E+03 E0= -.33889648E+03  d E =-.588139E-19

K2V3O8, as DFT relaxed it:
P4bm; a 8.848, b 8.848, c 5.140, α 90.0, β 90.0, γ 90.0
K 4c 0.169 0.669 0.169
V 4c 0.366 0.866 0.642
V 2a 0.000 0.000 0.635
O 2a 0.500 0.500 0.946
O 2b 0.000 0.500 0.515
O 4c 0.871 0.629 0.959
O 8d 0.691 0.587 0.526
K has 8 O at 2.75–3.17 Å; V has 1 or 4 O at 1.60–1.80 Å, not counting longer bonds.

The relaxation of K2V3O8 on the coarser k-mesh, printed by the script:
step   energy/eV  volume/Å³  force/(eV/Å)  pressure/GPa  cycles
   1  -287.59054    414.042        0.8299        -2.531      26
   2  -287.62709    405.798        0.7496        -1.719      13
   3  -287.67232    400.519        0.1159         0.022      14
   4  -287.67337    402.332        0.0347        -0.035      13

VASP's OSZICAR for K2V3O8, on the final 5×3×3 k-mesh:
       N       E                     dE             d eps       ncg     rms          rms(c)
DAV:   1     0.538719290599E+04    0.53872E+04   -0.95848E+04  5464   0.194E+03
DAV:   2     0.944824599569E+03   -0.44424E+04   -0.42613E+04  8432   0.121E+03
DAV:   3    -0.184361285719E+03   -0.11292E+04   -0.10486E+04  9768   0.727E+02
DAV:   4    -0.414827925133E+03   -0.23047E+03   -0.22442E+03  9792   0.333E+02
DAV:   5    -0.450086170327E+03   -0.35258E+02   -0.34763E+02  9792   0.124E+02
DAV:   6    -0.456690356749E+03   -0.66042E+01   -0.65065E+01  9792   0.650E+01    0.657E+01
DAV:   7    -0.292098444866E+03    0.16459E+03   -0.11692E+02  8760   0.113E+02    0.329E+01
DAV:   8    -0.291080243715E+03    0.10182E+01   -0.14406E+02  9360   0.978E+01    0.347E+01
DAV:   9    -0.289563820735E+03    0.15164E+01   -0.29602E+01  8816   0.720E+01    0.288E+01
DAV:  10    -0.289245620816E+03    0.31820E+00   -0.29708E+00  9760   0.137E+01    0.290E+01
DAV:  11    -0.292605400323E+03   -0.33598E+01   -0.25686E+00  9160   0.201E+01    0.253E+01
DAV:  12    -0.288033174024E+03    0.45722E+01   -0.50961E+00  9320   0.424E+01    0.680E+00
DAV:  13    -0.287915284693E+03    0.11789E+00   -0.21963E+00  9496   0.131E+01    0.745E+00
DAV:  14    -0.287835751929E+03    0.79533E-01   -0.22834E-01  9784   0.455E+00    0.581E+00
DAV:  15    -0.287696040072E+03    0.13971E+00   -0.29849E-01  8984   0.441E+00    0.305E+00
DAV:  16    -0.287673113096E+03    0.22927E-01   -0.87102E-02  9640   0.188E+00    0.169E+00
DAV:  17    -0.287674051324E+03   -0.93823E-03   -0.14341E-02  8272   0.169E+00    0.756E-01
DAV:  18    -0.287673981109E+03    0.70215E-04   -0.12589E-02  9008   0.949E-01    0.143E-01
DAV:  19    -0.287674534911E+03   -0.55380E-03   -0.18734E-03  9776   0.397E-01    0.178E-01
DAV:  20    -0.287674610217E+03   -0.75305E-04   -0.31862E-04  8888   0.218E-01    0.112E-01
DAV:  21    -0.287674546921E+03    0.63296E-04   -0.16955E-04  8024   0.848E-02    0.325E-02
DAV:  22    -0.287674552283E+03   -0.53623E-05   -0.52492E-05  6104   0.690E-02
   1 F= -.28767455E+03 E0= -.28767455E+03  d E =-.407850E-26  mag=     1.9999

K2VSbO6, as DFT relaxed it:
Pnma; a 9.542, b 5.986, c 10.975, α 90.0, β 90.0, γ 90.0
K 4c 0.119 0.250 0.340
K 4c 0.183 0.250 0.702
V 4c 0.194 0.750 0.513
Sb 4a 0.000 0.000 0.000
O 8d 0.207 0.487 0.965
O 4c 0.532 0.750 0.381
O 4c 0.664 0.750 0.839
O 4c 0.044 0.750 0.437
O 4c 0.977 0.750 0.884
K has 5 or 6 O at 2.63–3.03 Å; V has 4 O at 1.65–1.79 Å; Sb has 6 O at 1.98–2.01 Å.

The relaxation of K2VSbO6 on the coarser k-mesh, printed by the script:
step   energy/eV  volume/Å³  force/(eV/Å)  pressure/GPa  cycles
   1  -455.89229    654.235        0.4311        -2.052      18
   2  -456.01072    641.473        0.4589        -1.083      14
   3  -456.08032    629.308        0.1069        -0.103      18
   4  -456.09007    627.034        0.1511        -0.167      17
   5  -456.10561     627.79         0.045        -0.021      16
   6  -456.10564    628.068        0.0102        -0.213      19
   7  -456.10684     626.84        0.0126        -0.062      16

VASP's OSZICAR for K2VSbO6, on the final 4×3×2 k-mesh:
       N       E                     dE             d eps       ncg     rms          rms(c)
DAV:   1    -0.460364841967E+03   -0.46036E+03   -0.13413E+01  9376   0.554E+01    0.138E+01
DAV:   2    -0.458876607751E+03    0.14882E+01   -0.75801E+00  8144   0.613E+01    0.150E+01
DAV:   3    -0.456087897992E+03    0.27887E+01   -0.25598E+00  7488   0.397E+01    0.245E+00
DAV:   4    -0.456137968860E+03   -0.50071E-01   -0.18162E+00 10080   0.112E+01    0.150E+00
DAV:   5    -0.456146513400E+03   -0.85445E-02   -0.22934E-01 10064   0.593E+00    0.111E+00
DAV:   6    -0.456155094290E+03   -0.85809E-02   -0.63207E-02  9936   0.242E+00    0.615E-01
DAV:   7    -0.456151995247E+03    0.30990E-02   -0.21934E-02  9392   0.242E+00    0.135E-01
DAV:   8    -0.456153258288E+03   -0.12630E-02   -0.12705E-02 10016   0.748E-01    0.813E-02
DAV:   9    -0.456153401946E+03   -0.14366E-03   -0.21823E-03  9496   0.558E-01    0.494E-02
DAV:  10    -0.456153459654E+03   -0.57708E-04   -0.76942E-04  7512   0.244E-01    0.312E-02
DAV:  11    -0.456153476470E+03   -0.16816E-04   -0.24311E-04  6520   0.174E-01    0.138E-02
DAV:  12    -0.456153483827E+03   -0.73566E-05   -0.91767E-05  5728   0.963E-02
   1 F= -.45615348E+03 E0= -.45615348E+03  d E =-.608792E-37

K3V3O8, as DFT relaxed it:
P-3m1; a 5.600, b 5.600, c 7.297, α 90.0, β 90.0, γ 120.0
K 1a 0.000 0.000 0.000
K 2d 0.333 0.667 0.321
V 1b 0.000 0.000 0.500
V 2d 0.333 0.667 0.746
O 2d 0.333 0.667 0.972
O 6i 0.332 0.166 0.338
K has 10 or 12 O at 2.54–3.24 Å; V has 4 or 6 O at 1.65–2.00 Å, not counting any longer bonds.

The relaxation of K3V3O8 on the coarser k-mesh, printed by the script:
step   energy/eV  volume/Å³  force/(eV/Å)  pressure/GPa  cycles
   1  -154.35456     203.11        0.5746        -2.316      22
   2  -154.37655    199.073        0.5575        -1.212      14
   3  -154.38983     197.96          0.04         0.078      12
   4  -154.38992    198.179        0.0161          0.04      13

VASP's OSZICAR for K3V3O8, on the final 7×7×5 k-mesh:
       N       E                     dE             d eps       ncg     rms          rms(c)
DAV:   1     0.285198658183E+04    0.28520E+04   -0.52136E+04 10536   0.191E+03
DAV:   2     0.413105324521E+03   -0.24389E+04   -0.23385E+04 16600   0.113E+03
DAV:   3    -0.137613466771E+03   -0.55072E+03   -0.51507E+03 19296   0.604E+02
DAV:   4    -0.227968225878E+03   -0.90355E+02   -0.87977E+02 19456   0.231E+02
DAV:   5    -0.239108217223E+03   -0.11140E+02   -0.10931E+02 19456   0.110E+02
DAV:   6    -0.240826416913E+03   -0.17182E+01   -0.16814E+01 19456   0.420E+01    0.446E+01
DAV:   7    -0.157817609730E+03    0.83009E+02   -0.61261E+01 16976   0.951E+01    0.232E+01
DAV:   8    -0.155260056751E+03    0.25576E+01   -0.51297E+01 18464   0.813E+01    0.211E+01
DAV:   9    -0.154334547946E+03    0.92551E+00   -0.84995E+00 17800   0.526E+01    0.175E+01
DAV:  10    -0.154279394655E+03    0.55153E-01   -0.81748E-01 19440   0.894E+00    0.165E+01
DAV:  11    -0.154935961000E+03   -0.65657E+00   -0.14304E+00 18240   0.150E+01    0.104E+01
DAV:  12    -0.154557271116E+03    0.37869E+00   -0.41655E-01 18512   0.127E+01    0.550E+00
DAV:  13    -0.154373470386E+03    0.18380E+00   -0.41731E-01 18688   0.104E+01    0.177E+00
DAV:  14    -0.154382223553E+03   -0.87532E-02   -0.10303E-01 19392   0.394E+00    0.938E-01
DAV:  15    -0.154386277269E+03   -0.40537E-02   -0.81451E-03 17560   0.151E+00    0.527E-01
DAV:  16    -0.154389520165E+03   -0.32429E-02   -0.63314E-03 17160   0.803E-01    0.182E-01
DAV:  17    -0.154389762776E+03   -0.24261E-03   -0.21561E-03 18984   0.548E-01    0.155E-01
DAV:  18    -0.154389771887E+03   -0.91110E-05   -0.17859E-04 18224   0.193E-01    0.103E-01
DAV:  19    -0.154389687533E+03    0.84354E-04   -0.14222E-04 16992   0.217E-01    0.197E-02
DAV:  20    -0.154389691626E+03   -0.40934E-05   -0.51082E-05 15072   0.797E-02    0.161E-02
DAV:  21    -0.154389690684E+03    0.94197E-06   -0.29340E-06  8528   0.512E-02
   1 F= -.15438969E+03 E0= -.15438969E+03  d E =-.124006E-06  mag=     2.0000
